# Excerpts of the magnetic runs: Ca9Ge4Kr5O27 (part 2 of 3)

These runs are our DFT code's, and start from VASP's structure. Unless another functional is named they are based on r²SCAN, with a Hubbard U where the polymorph has one.

The nominal charges in Ca9Ge4Kr5O27 are Ca +2, Ge +4, Kr +4 and O -2.

The order that is called the lowest from here on, polymorph S66
uuudd in 100/010/001

Heisenberg fit, E = −Σ J s·s′ over pairs of unit spins within 11.5 Å, polymorph S66: 36 orders, rms energy 129.342 meV, rms miss of an order that is left out 15.834 meV
pair  distance (Å)  pairs a cell  J (meV)         error (meV)
O–O   2.65–2.65     1             86.194          2.493
O–O   3.40–3.53     3             0.474           1.645
O–O   3.72–3.84     3             0.751           1.165
O–O   4.59–4.59     1             2.606           2.372
O–O   5.75–5.89     6             0.166           0.463
O–O   5.98–6.18     4             -0.724          0.936
O–O   6.31–6.50     4             0.512           0.850
O–O   6.74–6.91     4             0.418           0.774
O–O   6.95–7.05     2             not determined
O–O   7.29–7.42     2             not determined
O–O   7.69–7.81     3             not determined
O–O   7.91–8.10     5             not determined
O–O   8.27–8.44     9             not determined
O–O   8.53–8.62     2             not determined
O–O   8.76–8.93     3             not determined
O–O   9.04–9.07     3             not determined
O–O   9.35–9.54     3             not determined
O–O   9.79–9.98     7             not determined
O–O   10.03–10.18   6             not determined
O–O   10.27–10.41   6             not determined
O–O   10.53–10.65   4             not determined
O–O   10.81–11.01   5             not determined
O–O   11.03–11.08   5             not determined
O–O   11.29–11.47   4             not determined
O–O   11.49–11.49   6             not determined
a spin had nearly vanished in some of the runs that this fit was given, which can distort the couplings




Classical Monte Carlo on the fitted couplings, without anisotropy, polymorph S66. Those that aren't determined keep the damped fit's own values. The order parameter m is the root of the spins' share in their strongest wavevector, and the other columns are the largest cell's. χ is from the net moment's mean square with nothing subtracted, so in a cell with a net moment it grows with the cell
T (K)  m, 480 spins  m, 1600 spins  m, 2800 spins  C (k_B a spin)  χ (μB/T a spin)  net moment / saturation  wavevector
2      0.622         0.417          0.327          1.12            0.0353           0.010                    0 0.5 0.25
8.5    0.304         0.196          0.153          0.90            0.0386           0.022                    0.071 0.5 0.25
10.5   0.266         0.169          0.127          0.71            0.0327           0.022                    0.143 0.5 0.25
13.9   0.230         0.143          0.110          0.64            0.0271           0.023                    0.071 0.5 0.5

Peaks in that Monte Carlo, polymorph S66
spins  peak of m's variance (K)  maximum of smoothed C (K)  its height (k_B a spin)
480    3.42                      5                          1.09
1600   3.25                      2                          1.27
2800   6.36                      2 (the coldest run)        1.12
peak of m's variance for 8 sets of couplings drawn from the fit's errors, each cooled through half as many temperatures, 480 spins (K): 12.15, 17.3, 9.1, 14.54, 24.52, 11.6, 9.01, 14.67
their standard deviation (K): 5.08
m at the lowest temperature (2 K), from the smallest cell to the largest: 0.622, 0.417, 0.327
the largest cell's strongest wavevector at the 2 temperatures below the peak: 0 0.5 0.25 at 1; 0.071 0.5 0.75 at 1
its highest m there: 0.327, too low to establish an order with one wavevector

The lowest order after its own relaxation in r²SCAN+D4, polymorph S66
state         atoms  volume (Å³ an atom)  space group  E (eV)        gap (eV)  moments (μB)
lowest order  45     19.658               P1           -64084.39122  0.311     O |m| 0.00 to 0.57



Our DFT code, the lowest of the runs with spin–orbit coupling, polymorph S66. Fully relativistic potentials give this energy a zero of its own
Magnetization: |M| = 3.9994 μB,  M = (+0.0002, +0.0001, +3.9994) μB
E sigma→0 (E₀):  -64060.537875 eV

Our DFT code, high-frequency dielectric response in HSE06, polymorph S66
The run left the spins that it started with, so it sets no share of exact exchange, and the final method is HSE06+D4.


The lowest order's own cell after that relaxation, and its moments over 0.3 μB, polymorph S66. Some moments turned over or were lost in that relaxation, so this is no longer the lowest order
a =   5.7439  -0.0181   0.3969  (Å; length 5.758)
b =  -0.2546   8.2952  -0.5140  (Å; length 8.315)
c =   1.1795  -3.8074  19.4358  (Å; length 19.840)
element  fractional position   moment (μB)
O        0.0496 0.3762 0.6381  -0.53
O        0.9535 0.9723 0.5689  +0.51
O        0.3602 0.5542 0.8053  +0.55
O        0.5680 0.5458 0.8000  +0.56
O        0.4254 0.0888 0.0224  +0.31
O        0.7987 0.8733 0.5584  +0.57
O        0.0124 0.3370 0.6920  -0.57

Our DFT code, HSE06+D4, polymorph S66: the lowest order once more, with slower mixing and whole bands filled, since none of the final hybrid runs ended in it. It is on the structure that r²SCAN+D4 relaxed, at 500 eV and on a 2×2×1 k-mesh
Crystal: 45 atoms, lattice volume = 884.620 Å³
Magnetization: 2.0000 μB (175.0000 up, 173.0000 down)
Absolute magnetization: 8.3787 μB (∫|ρ↑−ρ↓|, with the PAW one-centre terms)
E sigma→0 (E₀):  -63941.969300 eV
gap on that mesh (eV): 1.218
element  moment in r²SCAN (μB)  in HSE06 (μB)
O        +0.55                  +0.55
O        +0.50                  +0.52
O        +0.41                  +0.39
O        -0.57                  -0.56
O        -0.57                  -0.57
O        -0.31                  -0.32
O        +0.46                  +0.44
O        +0.57                  +0.57
O        +0.48                  +0.49
this energy is below that of the earlier row "HSE06+D4, lowest order", so that run had converged to an excited state, and isn't the hybrid's ground state

Starting structure, polymorph S18, as r²SCAN+rVV10 relaxed it
atoms  volume (Å³ an atom)
45     18.730

The state that goes on, after relaxation of the cell and atoms in r²SCAN+D4, polymorph S18
state    atoms  volume (Å³ an atom)  space group  E (eV)        gap (eV)  moments (μB)
start 1  45     19.234               P1           -64084.31261  0.495     O |m| 0.00 to 0.59

The primitive cell to which the supercells and wavevectors below refer, and its spins, polymorph S18
a =   5.7725   0.0063   0.0152  (Å; length 5.772)
b =   0.2288   8.2916  -0.0146  (Å; length 8.295)
c =   0.4227   0.4134  18.0840  (Å; length 18.094)
element  fractional position   moment (μB)
O        0.3893 0.9757 0.0067  +0.31
O        0.0390 0.5164 0.4156  +0.53
O        0.4438 0.8014 0.4290  +0.35
O        0.9356 0.4177 0.1986  +0.57
O        0.3401 0.1966 0.3692  +0.57


The order that is called the lowest from here on, polymorph S18
ududududud in 101/011/002
By total energy a primitive cell, a run in another supercell lies below it, because the two supercells' parallel starts differ by more than its lead over that run. Its own supercell's parallel start ended with moments of other sizes, so that lead doesn't compare spin orders, and this order may not be the lowest.





No Monte Carlo for polymorph S18, as the fit doesn't determine the couplings: it misses an order that is left out by over two fifths of the rms energy
range of the orders' energies, a spin, over k_B (K): 94.4

The lowest order after its own relaxation in r²SCAN+D4, polymorph S18. A supercell has its own k-mesh, so this energy doesn't compare with the primitive cell's
state         atoms  volume (Å³ an atom)  space group  E (eV)         gap (eV)  moments (μB)
lowest order  90     19.112               P1           -128168.69286  0.528     O |m| 0.00 to 0.57



Our DFT code, the lowest of the runs with spin–orbit coupling, polymorph S18. Fully relativistic potentials give this energy a zero of its own
Magnetization: |M| = 1.9998 μB,  M = (+1.3983, -1.4239, +0.1285) μB
E sigma→0 (E₀):  -128120.900102 eV

Our DFT code, high-frequency dielectric response in HSE06, polymorph S18
The run left the spins that it started with, so it sets no share of exact exchange, and the final method is HSE06+D4.

On the structure relaxed in HSE06+D4, polymorph S18 (90 atoms, P1, 19.649 Å³ an atom). The gaps are between the points of a coarse k-mesh, and so are upper limits
method and order          E (eV)         gap (eV)  net moment (μB)  moments (μB)
HSE06+D4, lowest order    -127884.03832  1.86      10.0             O |m| 0.00 to 0.58
HSE06+D4, parallel spins  -127884.4643   1.962     12.0             O |m| 0.00 to 0.58
runs in which some moments turned over or changed size, to under a third, and which so ended in another state than they started in: that relaxation; the first row
the run started with parallel spins ended with some of them reversed
runs in which an O₂ molecule lost its spin, a fault of convergence that leaves the energy too high and can make the gap far too small: that relaxation; the first row

The lowest order's own cell after that relaxation, and its moments over 0.3 μB, polymorph S18. Some moments turned over or were lost in that relaxation, so this is no longer the lowest order
a =  -5.5394   8.2616   0.0415  (Å; length 9.947)
b =  -6.0003  -8.2760   0.0212  (Å; length 10.222)
c =  -5.5004   0.4687  18.5638  (Å; length 19.367)
element  fractional position   moment (μB)
O        0.7881 0.8133 0.0017  +0.31
O        0.4670 0.6687 0.4355  +0.33
O        0.1328 0.7154 0.1965  +0.55
O        0.0775 0.7206 0.2554  +0.56
O        0.2047 0.0293 0.3595  +0.56
O        0.2560 0.9402 0.3569  +0.55
O        0.0281 0.6366 0.4229  +0.58
O        0.2879 0.3134 0.0016  -0.31
O        0.0206 0.5212 0.4149  +0.53
O        0.9678 0.1684 0.4357  +0.33
O        0.6376 0.2203 0.1980  +0.55
O        0.5815 0.2147 0.2588  +0.56
O        0.7116 0.5262 0.3608  -0.56
O        0.7547 0.4319 0.3564  -0.55

Our DFT code, HSE06+D4, polymorph S18: the lowest order once more, with slower mixing and whole bands filled, since none of the final hybrid runs ended in it. It is on the structure that r²SCAN+D4 relaxed, at 500 eV and on a 2×2×1 k-mesh
Crystal: 90 atoms, lattice volume = 1720.093 Å³
Magnetization: 0.0000 μB (348.0000 up, 348.0000 down)
Absolute magnetization: 16.6533 μB (∫|ρ↑−ρ↓|, with the PAW one-centre terms)
E sigma→0 (E₀):  -127884.188379 eV
gap on that mesh (eV): 1.820
element  moment in r²SCAN (μB)  in HSE06 (μB)
O        +0.31                  +0.32
O        -0.52                  -0.54
O        +0.36                  +0.34
O        -0.57                  -0.56
O        -0.57                  -0.57
O        +0.57                  +0.57
O        +0.55                  +0.55
O        +0.33                  +0.30
O        +0.57                  +0.59
O        -0.31                  -0.32
O        +0.52                  +0.54
O        -0.36                  -0.34
O        +0.57                  +0.56
O        +0.57                  +0.57
O        -0.57                  -0.57
O        -0.55                  -0.55
O        -0.33                  -0.30
O        -0.57                  -0.59
this energy is below that of the earlier row "HSE06+D4, lowest order", so that run had converged to an excited state, and isn't the hybrid's ground state

Starting structure, polymorph S2, from a relaxation in r²SCAN+rVV10 that didn't meet its tolerances
atoms  volume (Å³ an atom)
45     18.606

The state that goes on, after relaxation of the cell and atoms in r²SCAN+D4, polymorph S2
state    atoms  volume (Å³ an atom)  space group  E (eV)        gap (eV)  moments (μB)
start 1  45     19.119               P1           -64084.36385  0.296     O |m| 0.00 to 0.60

The primitive cell to which the supercells and wavevectors below refer, and its spins, polymorph S2
a =   5.7760   0.0001  -0.0165  (Å; length 5.776)
b =   0.2057   8.2843  -0.0100  (Å; length 8.287)
c =  -0.0128   0.3845  17.9799  (Å; length 17.984)
element  fractional position   moment (μB)
O        0.7159 0.9737 0.0178  +0.31
O        0.3055 0.5148 0.4226  +0.53
O        0.7202 0.7987 0.4376  +0.35
O        0.7733 0.5800 0.0375  +0.59
O        0.8016 0.1696 0.3661  +0.57


The order that is called the lowest from here on, polymorph S2
uddduduuud in 100/011/002





No Monte Carlo for polymorph S2, as the fit doesn't determine the couplings: it misses an order that is left out by over two fifths of the rms energy
range of the orders' energies, a spin, over k_B (K): 1.01e+03
a spin had nearly vanished in some of the runs, so this range can include the cost of losing it, and not only that of turning spins

The lowest order after its own relaxation in r²SCAN+D4, polymorph S2. A supercell has its own k-mesh, so this energy doesn't compare with the primitive cell's
state         atoms  volume (Å³ an atom)  space group  E (eV)        gap (eV)  moments (μB)
lowest order  90     19.119               P1           -128168.7442  0.292     O |m| 0.00 to 0.60



Our DFT code, the lowest of the runs with spin–orbit coupling, polymorph S2. Fully relativistic potentials give this energy a zero of its own
Magnetization: |M| = 0.0000 μB,  M = (-0.0000, -0.0000, -0.0000) μB
E sigma→0 (E₀):  -128120.955966 eV

Our DFT code, high-frequency dielectric response in HSE06, polymorph S2
The run left the spins that it started with, so it sets no share of exact exchange, and the final method is HSE06+D4.

On the structure relaxed in HSE06+D4, polymorph S2 (90 atoms, P1, 19.494 Å³ an atom). The gaps are between the points of a coarse k-mesh, and so are upper limits
method and order          E (eV)         gap (eV)  net moment (μB)  moments (μB)
HSE06+D4, lowest order    -127884.52461  1.877     0.0              O |m| 0.00 to 0.58
HSE06+D4, parallel spins  -127884.52395  1.87      6.0              O |m| 0.00 to 0.58
runs in which some moments turned over or changed size, to under a third, and which so ended in another state than they started in: that relaxation; the first row; the second row

The lowest order's own cell after that relaxation, and its moments over 0.3 μB, polymorph S2. Some moments turned over or were lost in that relaxation, so this is no longer the lowest order
a =  -5.7708  -0.0050   0.0142  (Å; length 5.771)
b =   0.4253  16.5382  -0.0264  (Å; length 16.544)
c =   0.2167   7.8921 -18.3965  (Å; length 20.019)
element  fractional position   moment (μB)
O        0.2926 0.4981 0.9849  +0.31
O        0.6711 0.4572 0.5779  -0.53
O        0.2853 0.6212 0.5555  +0.32
O        0.2249 0.3110 0.9621  -0.57
O        0.2626 0.2363 0.9737  -0.53
O        0.1825 0.2659 0.6337  +0.55
O        0.3744 0.2960 0.6243  +0.55
O        0.8221 0.4117 0.5739  -0.57
O        0.2927 0.9980 0.9849  -0.31
O        0.6623 0.9585 0.5789  -0.53
O        0.2825 0.1208 0.5554  +0.32
O        0.2245 0.8111 0.9619  +0.57
O        0.2637 0.7365 0.9737  +0.53
O        0.1789 0.7677 0.6335  -0.55
O        0.3809 0.7844 0.6262  -0.55
O        0.8114 0.9108 0.5776  -0.58

Our DFT code, HSE06+D4, polymorph S2: the lowest order once more, with slower mixing and whole bands filled, since none of the final hybrid runs ended in it. It is on the structure that r²SCAN+D4 relaxed, at 500 eV and on a 2×1×1 k-mesh
It didn't reach self-consistency.

Starting structure, polymorph S4, as r²SCAN+rVV10 relaxed it
atoms  volume (Å³ an atom)
45     18.234

The state that goes on, after relaxation of the cell and atoms in r²SCAN+D4, polymorph S4
state    atoms  volume (Å³ an atom)  space group  E (eV)        gap (eV)  moments (μB)
start 1  45     18.676               P1           -64084.34957  0.339     O |m| 0.00 to 0.59

The primitive cell to which the supercells and wavevectors below refer, and its spins, polymorph S4
a =   5.7887  -0.0050   0.0082  (Å; length 5.789)
b =  -0.1829   8.3050  -0.0060  (Å; length 8.307)
c =  -2.3444  -2.0001  17.4797  (Å; length 17.749)
element  fractional position   moment (μB)
O        0.5934 0.0018 0.9682  -0.30
O        0.4863 0.6101 0.6596  +0.57
O        0.8487 0.3475 0.5649  +0.35
O        0.0861 0.1599 0.9064  +0.55
O        0.5233 0.8772 0.8073  +0.57


The order that is called the lowest from here on, polymorph S4
uddud in 100/010/001
It lies 21.598 meV a primitive cell above uuuddddduu in 200/010/001, and is taken because a parallel start turned some spins over, so that the fit below places its supercell's energies.

Heisenberg fit, E = −Σ J s·s′ over pairs of unit spins within 11.0 Å, polymorph S4: 33 orders, rms energy 65.950 meV, rms miss of an order that is left out 49.353 meV
pair  distance (Å)  pairs a cell  J (meV)         error (meV)
O–O   2.93–2.93     1             -56.038         9.839
O–O   3.41–3.59     2             5.641           3.898
O–O   3.61–3.77     3             15.555          4.309
O–O   3.84–3.96     2             16.623          4.302
O–O   5.79–5.79     5             0.369           1.692
O–O   6.09–6.11     2             not determined
O–O   6.30–6.42     3             not determined
O–O   6.53–6.72     6             not determined
O–O   6.93–6.99     3             not determined
O–O   7.28–7.45     2             not determined
O–O   7.52–7.68     5             not determined
O–O   7.76–7.76     1             not determined
O–O   8.01–8.01     1             not determined
O–O   8.31–8.49     6             not determined
O–O   8.60–8.80     6             not determined
O–O   8.86–9.02     5             not determined
O–O   9.09–9.16     3             not determined
O–O   9.54–9.72     5             not determined
O–O   9.82–10.02    7             not determined
O–O   10.19–10.36   10            not determined
O–O   10.40–10.59   8             not determined
O–O   10.64–10.80   4             not determined
O–O   10.97–10.97   1             not determined
a spin had nearly vanished in some of the runs that this fit was given, which can distort the couplings




No Monte Carlo for polymorph S4, as the fit doesn't determine the couplings: it misses an order that is left out by over two fifths of the rms energy
range of the orders' energies, a spin, over k_B (K): 667
a spin had nearly vanished in some of the runs, so this range can include the cost of losing it, and not only that of turning spins

The lowest order after its own relaxation in r²SCAN+D4, polymorph S4
state         atoms  volume (Å³ an atom)  space group  E (eV)        gap (eV)  moments (μB)
lowest order  45     18.672               P1           -64084.35545  0.349     O |m| 0.00 to 0.59



Our DFT code, the lowest of the runs with spin–orbit coupling, polymorph S4. Fully relativistic potentials give this energy a zero of its own
Magnetization: |M| = 1.9997 μB,  M = (-1.9997, -0.0001, -0.0001) μB
E sigma→0 (E₀):  -64060.434401 eV

Our DFT code, high-frequency dielectric tensor by linear response in HSE06, polymorph S4, and the hybrid's share of exact exchange
  2.472   -0.009   -0.008
 -0.009    2.374   -0.001
 -0.008   -0.001    2.236
3 / trace = 3 / 7.083 = 0.424
Our DFT code warned that the k-mesh looks too coarse for this response.

On the structure relaxed in r2SCAN+EpsX+D4, polymorph S4 (45 atoms, P1, 18.362 Å³ an atom). The gaps are between the points of a coarse k-mesh, and so are upper limits
method and order                E (eV)        gap (eV)  net moment (μB)  moments (μB)
r2SCAN+EpsX+D4, lowest order    -64054.01871  5.182     2.0              O |m| 0.00 to 0.59
r2SCAN+EpsX+D4, parallel spins  -64054.56829  5.186     2.0              O |m| 0.00 to 0.59
HSE06+D4, lowest order          -63941.95761  2.055     -2.0             O |m| 0.00 to 0.56
runs in which some moments turned over or changed size, to under a third, and which so ended in another state than they started in: the first row; the second row
runs in which an O₂ molecule lost its spin, a fault of convergence that leaves the energy too high and can make the gap far too small: the first row

The lowest order's own cell after that relaxation, and its moments over 0.3 μB, polymorph S4
a =   5.7457  -0.0034   0.0018  (Å; length 5.746)
b =  -0.1793   8.2378   0.0075  (Å; length 8.240)
c =  -2.3469  -1.9568  17.4551  (Å; length 17.721)
element  fractional position   moment (μB)
O        0.5954 0.9990 0.9695  +0.35
O        0.4661 0.6141 0.6494  -0.59
O        0.8517 0.3459 0.5643  -0.34
O        0.0849 0.1572 0.9064  +0.55
O        0.0469 0.0705 0.8490  +0.59
O        0.5251 0.8804 0.8022  -0.57
O        0.5519 0.7500 0.8220  -0.57
O        0.0167 0.4482 0.5536  -0.31
O        0.4718 0.6454 0.5867  -0.55

Starting structure, polymorph S5, as r²SCAN+rVV10 relaxed it
atoms  volume (Å³ an atom)
45     18.137

The state that goes on, after relaxation of the cell and atoms in r²SCAN+D4, polymorph S5
state    atoms  volume (Å³ an atom)  space group  E (eV)        gap (eV)  moments (μB)
start 1  45     18.702               P1           -64084.42554  0.564     O |m| 0.00 to 0.58

The primitive cell to which the supercells and wavevectors below refer, and its spins, polymorph S5
a =   5.7707  -0.0059  -0.0404  (Å; length 5.771)
b =  -0.2177   8.3069  -0.0286  (Å; length 8.310)
c =  -2.1413  -3.8716  17.5859  (Å; length 18.134)
element  fractional position   moment (μB)
O        0.8149 0.1586 0.9883  +0.31
O        0.6725 0.4184 0.6590  +0.50
O        0.1815 0.2909 0.7671  +0.58
O        0.8698 0.1014 0.5828  +0.41
O        0.4501 0.9270 0.5972  +0.53


The order that is called the lowest from here on, polymorph S5
uuuuuddddd in 200/010/001
By total energy a primitive cell, a run in another supercell lies below it, because the two supercells' parallel starts differ by more than its lead over that run. Its own supercell's parallel start ended with moments of other sizes, so that lead doesn't compare spin orders, and this order may not be the lowest.

Heisenberg fit, E = −Σ J s·s′ over pairs of unit spins within 11.25 Å, polymorph S5: 24 orders, rms energy 76.533 meV, rms miss of an order that is left out 11.518 meV
pair  distance (Å)  pairs a cell  J (meV)         error (meV)
O–O   2.78–2.78     1             50.706          1.836
O–O   3.42–3.42     1             9.407           1.834
O–O   3.82–3.92     3             2.223           0.896
O–O   4.08–4.14     3             0.565           0.927
O–O   4.65–4.75     2             -0.793          1.193
O–O   4.87–4.87     1             0.265           1.676
O–O   5.10–5.10     1             -0.955          1.627
O–O   5.65–5.77     6             -0.104          0.470
O–O   6.08–6.08     1             -1.083          1.261
O–O   6.45–6.52     2             not determined
O–O   6.66–6.72     2             not determined
O–O   7.05–7.22     3             not determined
O–O   7.32–7.36     2             not determined
O–O   7.55–7.72     3             not determined
O–O   7.87–7.87     1             not determined
O–O   8.09–8.27     5             not determined
O–O   8.30–8.44     9             not determined
O–O   8.54–8.54     1             not determined
O–O   8.88–8.99     4             not determined
O–O   9.27–9.44     5             not determined
O–O   9.60–9.74     3             not determined
O–O   9.97–10.10    10            not determined
O–O   10.22–10.40   12            not determined
O–O   10.45–10.60   4             not determined
O–O   10.67–10.83   3             not determined
O–O   10.88–10.96   2             not determined
O–O   11.14–11.21   3             not determined
